# More states and competing phases in DFT: Ho2Re3H18

DFT here is VASP in r²SCAN+rVV10.

HoReH8, as DFT relaxed it:
Ama2; a 7.483, b 6.890, c 6.799, α 90.0, β 90.0, γ 90.0
Ho 4a 0.500 0.000 0.469
Re 4b 0.750 0.772 0.742
H 8c 0.633 0.913 0.889
H 8c 0.977 0.736 0.706
H 4b 0.250 0.237 0.485
H 4b 0.250 0.813 0.477
H 4b 0.750 0.006 0.660
H 4b 0.750 0.019 0.226
Ho has 12 H at 2.27–2.50 Å; Re has 8 H at 1.65–1.75 Å.

The relaxation of HoReH8 on the coarser k-mesh, printed by the script:
step   energy/eV  volume/Å³  force/(eV/Å)  pressure/GPa  cycles
   1  -234.15916    174.086        0.1602         0.046      13
   2  -234.15659    177.591        0.1148        -1.131      10
   3  -234.16879    175.106        0.1143        -0.021      10
   4  -234.16994    175.406        0.0209        -0.197      10
   5  -234.17024    175.273        0.0095        -0.092      26

VASP's OSZICAR for HoReH8, on the final 5×5×3 k-mesh:
       N       E                     dE             d eps       ncg     rms          rms(c)
DAV:   1    -0.234184991294E+03   -0.23418E+03   -0.20224E+00  3184   0.972E+00    0.176E+01
DAV:   2    -0.234174598655E+03    0.10393E-01   -0.66157E-02  3408   0.133E+00    0.178E+01
DAV:   3    -0.234173245153E+03    0.13535E-02   -0.34138E-03  3208   0.333E-01    0.176E+01
DAV:   4    -0.234189246262E+03   -0.16001E-01   -0.29062E-02  3208   0.105E+00    0.132E+01
DAV:   5    -0.234170323590E+03    0.18923E-01   -0.14577E-02  3480   0.789E-01    0.283E+00
DAV:   6    -0.234171746045E+03   -0.14225E-02   -0.38964E-03  2696   0.205E-01    0.299E+00
DAV:   7    -0.234171741675E+03    0.43695E-05   -0.14374E-04  3384   0.669E-02    0.228E+00
DAV:   8    -0.234171175210E+03    0.56647E-03   -0.46727E-04  3448   0.159E-01    0.101E+00
DAV:   9    -0.234171082503E+03    0.92706E-04   -0.95486E-05  3440   0.511E-02    0.883E-01
DAV:  10    -0.234170905102E+03    0.17740E-03   -0.13734E-04  3464   0.570E-02    0.698E-01
DAV:  11    -0.234170893078E+03    0.12024E-04   -0.12617E-05  1864   0.172E-02    0.660E-01
DAV:  12    -0.234170806956E+03    0.86121E-04   -0.13792E-04  3160   0.574E-02    0.428E-01
DAV:  13    -0.234170783743E+03    0.23213E-04   -0.10244E-04  3048   0.427E-02    0.201E-01
DAV:  14    -0.234170778852E+03    0.48906E-05   -0.88762E-06  2040   0.157E-02
   1 F= -.23417078E+03 E0= -.23417078E+03  d E =-.106119E-88

Ho2ReH7, as DFT relaxed it:
P21/m; a 7.218, b 4.800, c 11.008, α 90.0, β 99.5, γ 90.0
Ho 2e 0.471 0.250 0.879
Ho 2e 0.033 0.750 0.123
Ho 2e 0.607 0.250 0.381
Ho 2e 0.909 0.750 0.606
Re 2e 0.222 0.750 0.888
Re 2e 0.336 0.750 0.329
H 4f 0.250 0.005 0.004
H 2e 0.534 0.250 0.111
H 2e 0.022 0.250 0.113
H 4f 0.690 0.987 0.781
H 4f 0.806 0.993 0.227
H 4f 0.140 0.505 0.563
H 4f 0.363 0.488 0.441
H 2e 0.092 0.750 0.334
H 2e 0.418 0.250 0.664
Ho has 8 or 12 H at 2.16–2.57 Å; Re has 6 H at 1.74–1.77 Å.

The relaxation of Ho2ReH7 on the coarser k-mesh, printed by the script:
step   energy/eV  volume/Å³  force/(eV/Å)  pressure/GPa  cycles
   1  -596.91226     373.97        0.1178         0.411       9
   2  -596.92365    376.233        0.0404        -0.033       9
   3  -596.92403    376.165        0.0048         0.027      10

VASP's OSZICAR for Ho2ReH7, on the final 5×3×2 k-mesh:
       N       E                     dE             d eps       ncg     rms          rms(c)
DAV:   1    -0.596993976233E+03   -0.59699E+03   -0.61279E+00  4350   0.122E+01    0.287E+01
DAV:   2    -0.596945621697E+03    0.48355E-01   -0.46572E-01  5170   0.301E+00    0.267E+01
DAV:   3    -0.596968352457E+03   -0.22731E-01   -0.23240E-01  5130   0.213E+00    0.124E+01
DAV:   4    -0.596967342274E+03    0.10102E-02   -0.29491E-01  5380   0.163E+00    0.316E+00
DAV:   5    -0.596930913697E+03    0.36429E-01   -0.77461E-02  5350   0.990E-01    0.119E+00
DAV:   6    -0.596932864285E+03   -0.19506E-02   -0.62140E-03  5040   0.320E-01    0.355E-01
DAV:   7    -0.596932884370E+03   -0.20085E-04   -0.30590E-04  4080   0.789E-02    0.140E-01
DAV:   8    -0.596932878114E+03    0.62566E-05   -0.39799E-05  3600   0.403E-02
   1 F= -.59693288E+03 E0= -.59693288E+03  d E =-.730387E-44

Ho2ReH9, as DFT relaxed it:
P21; a 6.224, b 4.734, c 7.481, α 90.0, β 108.5, γ 90.0
Ho 2a 0.704 0.761 0.443
Ho 2a 0.716 0.748 0.910
Re 2a 0.830 0.218 0.203
H 2a 0.645 0.501 0.159
H 2a 0.772 0.270 0.412
H 2a 0.992 0.000 0.371
H 2a 0.403 0.497 0.346
H 2a 0.047 0.467 0.257
H 2a 0.388 0.004 0.350
H 2a 0.009 0.496 0.879
H 2a 0.252 0.759 0.040
H 2a 0.388 0.470 0.850
Ho has 11 H at 2.17–2.49 Å; Re has 7 H at 1.69–1.74 Å.

The relaxation of Ho2ReH9 on the coarser k-mesh, printed by the script:
step   energy/eV  volume/Å³  force/(eV/Å)  pressure/GPa  cycles
   1  -312.28335    208.284        0.0713         0.117      13
   2  -312.28977    209.019         0.016         -0.07       8

VASP's OSZICAR for Ho2ReH9, on the final 5×4×4 k-mesh:
       N       E                     dE             d eps       ncg     rms          rms(c)
DAV:   1    -0.312595413748E+03   -0.31260E+03   -0.37242E+00  7395   0.118E+01    0.182E+01
DAV:   2    -0.312305089197E+03    0.29032E+00   -0.98101E-01  7650   0.425E+00    0.205E+01
DAV:   3    -0.312314885572E+03   -0.97964E-02   -0.13445E-01  6105   0.120E+00    0.190E+01
DAV:   4    -0.312300350041E+03    0.14536E-01   -0.18684E-01  7230   0.162E+00    0.161E+01
DAV:   5    -0.312330247976E+03   -0.29898E-01   -0.55433E-02  6645   0.107E+00    0.108E+01
DAV:   6    -0.312300323934E+03    0.29924E-01   -0.29473E-02  6705   0.720E-01    0.665E+00
DAV:   7    -0.312290309736E+03    0.10014E-01   -0.54623E-02  6825   0.935E-01    0.694E-01
DAV:   8    -0.312291192610E+03   -0.88287E-03   -0.46782E-03  6210   0.270E-01    0.101E+00
DAV:   9    -0.312293898186E+03   -0.27056E-02   -0.19242E-02  6690   0.582E-01    0.659E+00
DAV:  10    -0.312294057104E+03   -0.15892E-03   -0.19836E-03  5955   0.180E-01    0.712E+00
DAV:  11    -0.312292163919E+03    0.18932E-02   -0.10089E-03  6855   0.141E-01    0.571E+00
DAV:  12    -0.312290918926E+03    0.12450E-02   -0.22757E-03  7455   0.209E-01    0.308E+00
DAV:  13    -0.312290741676E+03    0.17725E-03   -0.83654E-04  7125   0.113E-01    0.149E+00
DAV:  14    -0.312290774430E+03   -0.32754E-04   -0.38991E-05  5505   0.333E-02    0.127E+00
DAV:  15    -0.312290758208E+03    0.16222E-04   -0.32050E-05  6495   0.277E-02    0.112E+00
DAV:  16    -0.312290827142E+03   -0.68934E-04   -0.57328E-04  6705   0.101E-01    0.455E-01
DAV:  17    -0.312290744028E+03    0.83115E-04   -0.15447E-04  7110   0.552E-02    0.111E-01
DAV:  18    -0.312290736449E+03    0.75792E-05   -0.73567E-05  6975   0.345E-02    0.786E-02
DAV:  19    -0.312290740980E+03   -0.45318E-05   -0.74827E-06  3675   0.123E-02
   1 F= -.31229074E+03 E0= -.31229074E+03  d E =-.176977E-28

Re8H, as DFT relaxed it:
P-3m1; a 5.546, b 5.546, c 4.464, α 90.0, β 90.0, γ 120.0
Re 6i 0.662 0.831 0.738
Re 2d 0.667 0.333 0.742
H 1a 0.000 0.000 0.000
Re has 1 or 3 H at 2.00–3.40 Å; Re–Re contacts of 2.66–2.85 Å.

The relaxation of Re8H on the coarser k-mesh, printed by the script:
step   energy/eV  volume/Å³  force/(eV/Å)  pressure/GPa  cycles
   1  -434.34551    120.152        0.3138        -4.944      12
   2   -434.3794    118.553        0.0666         0.409      11
   3  -434.38059    118.666        0.0173         0.161      13
   4   -434.3806    118.734        0.0046         -0.01      13
   5  -434.35753    118.734        0.1459         0.078      11
   6  -434.36383    118.856        0.0642        -0.017      13
   7  -434.36589    118.934        0.0242         0.053      12
   8  -434.36579    118.924        0.0021        -0.003      13

VASP's OSZICAR for Re8H, on the final 8×7×7 k-mesh:
       N       E                     dE             d eps       ncg     rms          rms(c)
DAV:   1    -0.434475174547E+03   -0.43448E+03   -0.45042E+00  8024   0.153E+01    0.567E+01
DAV:   2    -0.434415262265E+03    0.59912E-01   -0.34120E-01  9876   0.374E+00    0.559E+01
DAV:   3    -0.434421886222E+03   -0.66240E-02   -0.38055E-01  9552   0.341E+00    0.433E+01
DAV:   4    -0.435255935509E+03   -0.83405E+00   -0.34492E+00  9036   0.104E+01    0.198E+01
DAV:   5    -0.434292523972E+03    0.96341E+00   -0.19886E+00  9304   0.620E+00    0.393E+00
DAV:   6    -0.434374374256E+03   -0.81850E-01   -0.10610E-01  9192   0.135E+00    0.562E+00
DAV:   7    -0.434374866226E+03   -0.49197E-03   -0.51964E-03  9992   0.253E-01    0.194E+00
DAV:   8    -0.434374939535E+03   -0.73309E-04   -0.12976E-04  9528   0.556E-02    0.149E+00
DAV:   9    -0.434375001807E+03   -0.62272E-04   -0.41834E-05  8908   0.369E-02    0.550E-01
DAV:  10    -0.434375004984E+03   -0.31764E-05   -0.25986E-06  5488   0.965E-03    0.494E-01
DAV:  11    -0.434375005339E+03   -0.35513E-06   -0.58713E-07  5008   0.493E-03
   1 F= -.43437501E+03 E0= -.43436579E+03  d E =-.184270E-01

HoReH6, as DFT relaxed it:
P21/c; a 4.741, b 4.471, c 12.153, α 90.0, β 104.2, γ 90.0
Ho 4e 0.314 0.771 0.106
Re 4e 0.151 0.763 0.848
H 4e 0.162 0.281 0.110
H 4e 0.836 0.535 0.253
H 4e 0.513 0.280 0.070
H 4e 0.185 0.060 0.937
H 4e 0.821 0.538 0.070
H 4e 0.620 0.070 0.225
Ho has 12 H at 2.20–2.54 Å; Re has 7 H at 1.66–1.88 Å.

The relaxation of HoReH6 on the coarser k-mesh, printed by the script:
step   energy/eV  volume/Å³  force/(eV/Å)  pressure/GPa  cycles
   1  -440.05404    248.503        0.2918         -0.09      14
   2  -440.04172    253.502        0.2788        -1.784      10
   3  -440.05715    249.445        0.1253         0.071       8
   4  -440.06012    250.622        0.1111        -0.177       9
   5  -440.07128    249.591        0.0635         0.013       7
   6    -440.075    249.713        0.0234        -0.131       8

VASP's OSZICAR for HoReH6, on the final 5×5×2 k-mesh:
       N       E                     dE             d eps       ncg     rms          rms(c)
DAV:   1    -0.440145413598E+03   -0.44015E+03   -0.42262E+00  5170   0.121E+01    0.240E+01
DAV:   2    -0.440106702500E+03    0.38711E-01   -0.21994E-01  6040   0.219E+00    0.248E+01
DAV:   3    -0.440112481783E+03   -0.57793E-02   -0.19243E-02  5710   0.677E-01    0.256E+01
DAV:   4    -0.440157625125E+03   -0.45143E-01   -0.11281E-01  5990   0.144E+00    0.106E+01
DAV:   5    -0.440101913211E+03    0.55712E-01   -0.48596E-02  6480   0.910E-01    0.426E+00
DAV:   6    -0.440101292389E+03    0.62082E-03   -0.10670E-02  5510   0.312E-01    0.335E+00
DAV:   7    -0.440096923552E+03    0.43688E-02   -0.42388E-03  5820   0.235E-01    0.211E+00
DAV:   8    -0.440095431834E+03    0.14917E-02   -0.41654E-03  5970   0.223E-01    0.573E-01
DAV:   9    -0.440095482027E+03   -0.50193E-04   -0.43094E-04  6180   0.870E-02    0.307E-01
DAV:  10    -0.440095499662E+03   -0.17636E-04   -0.13790E-05  3210   0.233E-02    0.141E-01
DAV:  11    -0.440095480316E+03    0.19346E-04   -0.98347E-06  2340   0.243E-02    0.361E-02
DAV:  12    -0.440095484897E+03   -0.45808E-05   -0.45969E-06  2340   0.225E-02
   1 F= -.44009548E+03 E0= -.44009548E+03  d E =-.369663E-63

HoReH10, as DFT relaxed it:
P-1; a 4.648, b 4.663, c 9.095, α 90.0, β 75.5, γ 90.0
Ho 2i 0.179 0.250 0.651
Re 2i 0.655 0.750 0.692
H 2i 0.393 0.961 0.808
H 2i 0.814 0.540 0.804
H 2i 0.946 0.253 0.952
H 2i 0.301 0.941 0.406
H 2i 0.608 0.461 0.192
H 2i 0.385 0.750 0.599
H 2i 0.699 0.440 0.594
H 2i 0.892 0.751 0.047
H 2i 0.989 0.251 0.410
H 2i 0.814 0.961 0.804
Ho has 18 H at 2.33–2.68 Å; Re has 8 H at 1.68–1.71 Å; H–H contacts of 0.75 Å.

The relaxation of HoReH10 on the coarser k-mesh, printed by the script:
step   energy/eV  volume/Å³  force/(eV/Å)  pressure/GPa  cycles
   1  -246.99587    216.792        0.1204        -0.191      11
   2   -246.9995    212.475        0.1164         0.249      10
   3  -247.00802    209.691         0.069         0.174      10
   4  -247.00559     207.28        0.1788        -0.117      10
   5  -247.01285    207.457        0.0502        -0.067       9
   6  -247.01355    206.167        0.2107        -0.199       9
   7  -247.01451    205.435         0.065        -0.153       9
   8  -247.01537    205.029        0.0356        -0.125       9
   9  -247.01695    202.687        0.1136          0.03      10
  10  -247.02042    200.917        0.2875         0.078      11
  11  -247.02764    199.641        0.2339         0.074       9
  12   -247.0355    197.778         0.109         0.178      11
  13  -247.04416    195.852        0.2164         0.117      10
  14  -247.04811    193.933        0.2371         0.114      10
  15  -247.05407    193.696        0.1628        -0.261       9
  16  -247.05611    192.207        0.2113        -0.293       9
  17  -247.05803    190.176        0.1206        -0.002       9
  18  -247.05901    191.325        0.1422        -0.242       9
  19   -247.0598    191.096        0.0442        -0.179       9
  20  -247.05982    191.147        0.0626        -0.146      10
  21  -247.06044    190.928        0.0427        -0.135      10
  22  -247.06052    190.875        0.0349        -0.149      10

VASP's OSZICAR for HoReH10, on the final 5×5×3 k-mesh:
       N       E                     dE             d eps       ncg     rms          rms(c)
DAV:   1    -0.247100129947E+03   -0.24710E+03   -0.22509E+00  8100   0.863E+00    0.173E+01
DAV:   2    -0.247061546712E+03    0.38583E-01   -0.14194E-01  8625   0.157E+00    0.188E+01
DAV:   3    -0.247073309507E+03   -0.11763E-01   -0.24698E-02  7005   0.543E-01    0.199E+01
DAV:   4    -0.247106197191E+03   -0.32888E-01   -0.70144E-02  8505   0.116E+00    0.604E+00
DAV:   5    -0.247053836697E+03    0.52360E-01   -0.57896E-02  8730   0.914E-01    0.225E+00
DAV:   6    -0.247054793737E+03   -0.95704E-03   -0.14025E-02  6675   0.352E-01    0.113E+00
DAV:   7    -0.247054673347E+03    0.12039E-03   -0.98034E-04  9255   0.123E-01    0.488E-01
DAV:   8    -0.247054697774E+03   -0.24427E-04   -0.44486E-05  7920   0.258E-02    0.192E-01
DAV:   9    -0.247054705803E+03   -0.80290E-05   -0.10051E-05  5940   0.146E-02    0.710E-02
DAV:  10    -0.247054704680E+03    0.11229E-05   -0.20650E-06  4455   0.102E-02
   1 F= -.24705470E+03 E0= -.24705470E+03  d E =-.446666E-28

Ho2Re3H27, as DFT relaxed it:
P1; a 5.042, b 5.043, c 11.827, α 84.6, β 84.7, γ 64.0
Ho 0.672 0.657 0.159
Ho 0.297 0.281 0.864
Re 0.942 0.937 0.756
Re 0.016 0.012 0.266
Re 0.138 0.815 0.011
H 0.282 0.685 0.712
H 0.742 0.279 0.811
H 0.724 0.868 0.859
H 0.164 0.707 0.158
H 0.674 0.211 0.211
H 0.083 0.230 0.164
H 0.464 0.491 0.012
H 0.410 0.932 0.013
H 0.980 0.187 0.987
H 0.246 0.788 0.865
H 0.023 0.541 0.011
H 0.766 0.972 0.035
H 0.938 0.607 0.749
H 0.567 0.644 0.513
H 0.170 0.106 0.722
H 0.849 0.782 0.302
H 0.942 0.334 0.319
H 0.114 0.971 0.398
H 0.345 0.019 0.273
H 0.766 0.108 0.373
H 0.273 0.673 0.310
H 0.986 0.839 0.625
H 0.621 0.009 0.704
H 0.845 0.188 0.650
H 0.703 0.665 0.516
H 0.262 0.370 0.483
H 0.333 0.257 0.530
Ho has 12 H at 2.23–2.61 Å; Re has 7 or 9 H at 1.64–1.94 Å; H–H contacts of 0.75 Å.

The relaxation of Ho2Re3H27 on the coarser k-mesh, printed by the script:
step   energy/eV  volume/Å³  force/(eV/Å)  pressure/GPa  cycles
   1  -324.25512    269.221        0.1915          0.19      16
   2  -324.24566    263.869        0.1945          0.68      12
   3  -324.26558    269.121          0.05        -0.085      10
   4  -324.26764    268.538        0.0222         -0.13      10

VASP's OSZICAR for Ho2Re3H27, on the final 5×5×2 k-mesh:
       N       E                     dE             d eps       ncg     rms          rms(c)
DAV:   1    -0.324656789374E+03   -0.32466E+03   -0.35801E+00  6220   0.104E+01    0.192E+01
DAV:   2    -0.324318339703E+03    0.33845E+00   -0.93483E-01  7300   0.398E+00    0.221E+01
DAV:   3    -0.324363540409E+03   -0.45201E-01   -0.19851E-01  4940   0.116E+00    0.225E+01
DAV:   4    -0.324390985860E+03   -0.27445E-01   -0.17074E-02  8230   0.533E-01    0.216E+01
DAV:   5    -0.324319420809E+03    0.71565E-01   -0.11486E-01  6440   0.160E+00    0.159E+01
DAV:   6    -0.324323911659E+03   -0.44909E-02   -0.18040E-02  5650   0.456E-01    0.145E+01
DAV:   7    -0.324285222842E+03    0.38689E-01   -0.91464E-02  5550   0.108E+00    0.745E+00
DAV:   8    -0.324287363762E+03   -0.21409E-02   -0.14459E-02  6140   0.415E-01    0.700E+00
DAV:   9    -0.324287490761E+03   -0.12700E-03   -0.30404E-04  6570   0.666E-02    0.677E+00
DAV:  10    -0.324287492033E+03   -0.12721E-05   -0.17870E-04  6520   0.538E-02    0.709E+00
DAV:  11    -0.324288702994E+03   -0.12110E-02   -0.45664E-03  6250   0.350E-01    0.797E+00
DAV:  12    -0.324288142371E+03    0.56062E-03   -0.78118E-04  6880   0.151E-01    0.655E+00
DAV:  13    -0.324287813788E+03    0.32858E-03   -0.32128E-03  6970   0.264E-01    0.151E+00
DAV:  14    -0.324287764276E+03    0.49512E-04   -0.30798E-04  5680   0.669E-02    0.651E-01
DAV:  15    -0.324287731308E+03    0.32967E-04   -0.61647E-05  6330   0.325E-02    0.494E-01
DAV:  16    -0.324287707688E+03    0.23620E-04   -0.41665E-05  5990   0.259E-02    0.154E-01
DAV:  17    -0.324287704258E+03    0.34308E-05   -0.56060E-06  2600   0.104E-02
   1 F= -.32428770E+03 E0= -.32428770E+03  d E =-.368465E-89

Ho2Re3H19, as DFT relaxed it:
P21; a 7.020, b 8.169, c 7.502, α 90.0, β 103.1, γ 90.0
Ho 2a 0.285 0.408 0.346
Ho 2a 0.829 0.392 0.775
Re 2a 0.206 0.208 0.979
Re 2a 0.460 0.194 0.687
Re 2a 0.896 0.546 0.401
H 2a 0.984 0.646 0.203
H 2a 0.439 0.811 0.453
H 2a 0.930 0.945 0.454
H 2a 0.058 0.333 0.065
H 2a 0.366 0.989 0.711
H 2a 0.786 0.750 0.424
H 2a 0.881 0.136 0.548
H 2a 0.736 0.505 0.015
H 2a 0.171 0.375 0.840
H 2a 0.486 0.884 0.224
H 2a 0.072 0.102 0.381
H 2a 0.498 0.100 0.497
H 2a 0.028 0.112 0.057
H 2a 0.959 0.381 0.294
H 2a 0.669 0.662 0.803
H 2a 0.816 0.378 0.480
H 2a 0.355 0.365 0.063
H 2a 0.690 0.149 0.818
H 2a 0.443 0.189 0.932
Ho has 11 H at 2.20–2.66 Å; Re has 7 or 8 H at 1.65–1.91 Å; Re–Re contacts of 2.72 Å.

The relaxation of Ho2Re3H19 on the coarser k-mesh, printed by the script:
step   energy/eV  volume/Å³  force/(eV/Å)  pressure/GPa  cycles
   1  -593.14906    417.863        0.1711        -0.019      11
   2  -593.12781    426.274        0.1434         -1.15      11
   3  -593.17007    418.685        0.0728        -0.081      10
   4  -593.17355    419.246        0.0558        -0.158      10
   5  -593.17528    419.093        0.0194        -0.136      10

VASP's OSZICAR for Ho2Re3H19, on the final 4×3×3 k-mesh:
       N       E                     dE             d eps       ncg     rms          rms(c)
DAV:   1     0.265505341278E+04    0.26551E+04   -0.72961E+04  3780   0.133E+03
DAV:   2    -0.650557684371E+02   -0.27201E+04   -0.25799E+04  4935   0.480E+02
DAV:   3    -0.643455155893E+03   -0.57840E+03   -0.54722E+03  6675   0.218E+02
DAV:   4    -0.680714729763E+03   -0.37260E+02   -0.36621E+02  6450   0.609E+01
DAV:   5    -0.681385802749E+03   -0.67107E+00   -0.66854E+00  6465   0.114E+01
DAV:   6    -0.681400237575E+03   -0.14435E-01   -0.14427E-01  6405   0.170E+00    0.132E+02
DAV:   7    -0.603741109541E+03    0.77659E+02   -0.59808E+00  5505   0.830E+00    0.112E+02
DAV:   8    -0.595053153587E+03    0.86880E+01   -0.19639E+01  5400   0.127E+01    0.730E+01
DAV:   9    -0.595577630905E+03   -0.52448E+00   -0.52244E+00  5925   0.602E+00    0.674E+01
DAV:  10    -0.596924087704E+03   -0.13465E+01   -0.14318E+00  6135   0.341E+00    0.607E+01
DAV:  11    -0.596330119941E+03    0.59397E+00   -0.33355E-01  6495   0.197E+00    0.504E+01
DAV:  12    -0.593268224864E+03    0.30619E+01   -0.61840E+00  6480   0.984E+00    0.906E+00
DAV:  13    -0.593537130006E+03   -0.26891E+00   -0.11151E+00  4605   0.267E+00    0.123E+01
DAV:  14    -0.593528137620E+03    0.89924E-02   -0.76654E-02  6645   0.896E-01    0.133E+01
DAV:  15    -0.593529364074E+03   -0.12265E-02   -0.17967E-03  6045   0.153E-01    0.135E+01
DAV:  16    -0.593472978927E+03    0.56385E-01   -0.86998E-03  5895   0.328E-01    0.126E+01
DAV:  17    -0.593312877890E+03    0.16010E+00   -0.16775E+00  5055   0.394E+00    0.132E+01
DAV:  18    -0.593260126229E+03    0.52752E-01   -0.35285E-01  5895   0.192E+00    0.654E+00
DAV:  19    -0.593758140817E+03   -0.49801E+00   -0.18080E+00  4830   0.397E+00    0.296E+01
DAV:  20    -0.594029963026E+03   -0.27182E+00   -0.40123E-01  6405   0.192E+00    0.390E+01
DAV:  21    -0.593891003236E+03    0.13896E+00   -0.29818E-02  6375   0.656E-01    0.374E+01
DAV:  22    -0.593473775911E+03    0.41723E+00   -0.31830E-01  5025   0.175E+00    0.259E+01
DAV:  23    -0.593345708788E+03    0.12807E+00   -0.13262E-01  6285   0.111E+00    0.196E+01
DAV:  24    -0.593342549736E+03    0.31591E-02   -0.78720E-03  6225   0.334E-01    0.187E+01
DAV:  25    -0.593240357190E+03    0.10219E+00   -0.85973E-02  5055   0.904E-01    0.124E+01
DAV:  26    -0.593239065419E+03    0.12918E-02   -0.98390E-03  6300   0.304E-01    0.118E+01
DAV:  27    -0.593236324263E+03    0.27412E-02   -0.51938E-04  6510   0.783E-02    0.111E+01
DAV:  28    -0.593200474257E+03    0.35850E-01   -0.43539E-02  5295   0.645E-01    0.534E+00
DAV:  29    -0.593200830021E+03   -0.35576E-03   -0.37482E-03  5625   0.187E-01    0.497E+00
DAV:  30    -0.593198055022E+03    0.27750E-02   -0.75808E-04  5430   0.853E-02    0.433E+00
DAV:  31    -0.593194209522E+03    0.38455E-02   -0.16936E-03  5535   0.124E-01    0.393E+00
DAV:  32    -0.593192150688E+03    0.20588E-02   -0.10135E-03  6000   0.945E-02    0.338E+00
DAV:  33    -0.593190887076E+03    0.12636E-02   -0.45462E-04  5940   0.659E-02    0.289E+00
DAV:  34    -0.593188303821E+03    0.25833E-02   -0.31398E-03  5055   0.170E-01    0.144E+00
DAV:  35    -0.593187901399E+03    0.40242E-03   -0.82887E-04  6270   0.835E-02    0.888E-01
DAV:  36    -0.593187867148E+03    0.34251E-04   -0.11595E-05  2655   0.151E-02    0.840E-01
DAV:  37    -0.593187707350E+03    0.15980E-03   -0.97184E-05  5340   0.299E-02    0.656E-01
DAV:  38    -0.593187570543E+03    0.13681E-03   -0.20143E-04  5535   0.432E-02    0.320E-01
DAV:  39    -0.593187551906E+03    0.18636E-04   -0.23457E-05  2700   0.164E-02    0.224E-01
DAV:  40    -0.593187562552E+03   -0.10646E-04   -0.55077E-06  2520   0.179E-02
   1 F= -.59318756E+03 E0= -.59318756E+03  d E =-.548465E-13

Ho2Re3H21, as DFT relaxed it:
P-3; a 7.320, b 7.320, c 8.269, α 90.0, β 90.0, γ 120.0
Ho 1a 0.000 0.000 0.000
Ho 1b 0.000 0.000 0.500
Ho 2d 0.333 0.667 0.925
Re 6g 0.688 0.097 0.752
H 6g 0.024 0.531 0.112
H 6g 0.513 0.113 0.330
H 6g 0.508 0.150 0.647
H 6g 0.846 0.646 0.941
H 6g 0.930 0.127 0.733
H 6g 0.801 0.669 0.197
H 6g 0.904 0.629 0.550
Ho has 12 to 18 H at 2.27–2.67 Å; Re has 8 H at 1.65–1.88 Å.

The relaxation of Ho2Re3H21 on the coarser k-mesh, printed by the script:
step   energy/eV  volume/Å³  force/(eV/Å)  pressure/GPa  cycles
   1  -606.79016    379.742        0.3963         0.392      11
   2  -606.78622    387.384        0.3853        -0.993      11
   3  -606.80273    385.143        0.1874        -0.504       8
   4   -606.8402    384.418        0.0776        -0.256       8
   5  -606.84372    383.787         0.065        -0.174       9
   6  -606.84497    383.679        0.0092        -0.127      10

VASP's OSZICAR for Ho2Re3H21, on the final 4×4×3 k-mesh:
       N       E                     dE             d eps       ncg     rms          rms(c)
DAV:   1    -0.607064999580E+03   -0.60706E+03   -0.59810E+00  4335   0.108E+01    0.320E+01
DAV:   2    -0.606875537897E+03    0.18946E+00   -0.41204E-01  5130   0.256E+00    0.345E+01
DAV:   3    -0.606906327782E+03   -0.30790E-01   -0.11852E-01  4290   0.848E-01    0.348E+01
DAV:   4    -0.606959262298E+03   -0.52935E-01   -0.41958E-02  4815   0.701E-01    0.278E+01
DAV:   5    -0.606884849163E+03    0.74413E-01   -0.11425E-01  4695   0.124E+00    0.194E+01
DAV:   6    -0.606865965910E+03    0.18883E-01   -0.60901E-02  4515   0.699E-01    0.183E+00
DAV:   7    -0.606864003600E+03    0.19623E-02   -0.85860E-03  5025   0.259E-01    0.425E+00
DAV:   8    -0.606864144123E+03   -0.14052E-03   -0.19549E-03  5010   0.146E-01    0.786E-01
DAV:   9    -0.606863934773E+03    0.20935E-03   -0.70160E-04  4665   0.847E-02    0.315E-01
DAV:  10    -0.606863959426E+03   -0.24654E-04   -0.53481E-05  3000   0.215E-02    0.172E-01
DAV:  11    -0.606863958749E+03    0.67709E-06   -0.98655E-06  1950   0.141E-02
   1 F= -.60686396E+03 E0= -.60686396E+03  d E =-.768104E-16

Ho3Re4H25, as DFT relaxed it:
C2/m; a 16.806, b 6.309, c 10.104, α 90.0, β 114.6, γ 90.0
Ho 4i 0.543 0.000 0.746
Ho 4i 0.700 0.500 0.557
Ho 4i 0.820 0.000 0.975
Re 4i 0.826 0.500 0.924
Re 4i 0.827 0.500 0.419
Re 4i 0.509 0.500 0.737
Re 4g 0.000 0.245 0.000
H 4i 0.948 0.000 0.380
H 8j 0.598 0.347 0.796
H 8j 0.660 0.156 0.437
H 4i 0.558 0.500 0.075
H 8j 0.634 0.772 0.621
H 4i 0.896 0.000 0.676
H 4i 0.939 0.500 0.503
H 4i 0.954 0.500 0.035
H 8j 0.528 0.748 0.191
H 8j 0.736 0.655 0.352
H 8j 0.673 0.150 0.938
H 4i 0.821 0.500 0.750
H 8j 0.760 0.838 0.149
H 4i 0.807 0.500 0.240
H 8j 0.523 0.313 0.391
H 8j 0.617 0.243 0.105
Ho has 11 to 14 H at 2.16–2.58 Å; Re has 8 H at 1.63–1.96 Å.

The relaxation of Ho3Re4H25 on the coarser k-mesh, printed by the script:
step   energy/eV  volume/Å³  force/(eV/Å)  pressure/GPa  cycles
   1  -813.00143    482.579        0.4867         0.298      25
   2   -813.0654    486.731        0.1779        -0.052      10
   3  -813.07598     486.45         0.038         0.008      10
   4  -813.11172     486.45        0.0912        -0.008       9
   5  -813.07063    496.099        0.1233        -1.519      10
   6  -813.11498    487.081        0.0455        -0.119      11
   7  -813.11626    487.171         0.034         -0.09      10

VASP's OSZICAR for Ho3Re4H25, on the final 4×3×3 k-mesh:
       N       E                     dE             d eps       ncg     rms          rms(c)
DAV:   1    -0.813226889178E+03   -0.81323E+03   -0.76016E+00 10290   0.118E+01    0.354E+01
DAV:   2    -0.813132496488E+03    0.94393E-01   -0.38419E-01 11892   0.243E+00    0.354E+01
DAV:   3    -0.813124148797E+03    0.83477E-02   -0.37686E-02 11298   0.866E-01    0.331E+01
DAV:   4    -0.813141873516E+03   -0.17725E-01   -0.78623E-02 11325   0.107E+00    0.287E+00
DAV:   5    -0.813115991274E+03    0.25882E-01   -0.28542E-02 11766   0.669E-01    0.206E+00
DAV:   6    -0.813117300905E+03   -0.13096E-02   -0.64829E-03 11487   0.321E-01    0.141E+00
DAV:   7    -0.813116434219E+03    0.86669E-03   -0.37085E-03 11019   0.199E-01    0.516E-01
DAV:   8    -0.813116275277E+03    0.15894E-03   -0.10124E-03 11352   0.103E-01    0.526E-01
DAV:   9    -0.813116199617E+03    0.75661E-04   -0.31968E-04 11361   0.668E-02    0.173E-01
DAV:  10    -0.813116182340E+03    0.17276E-04   -0.79020E-05  8607   0.334E-02
   1 F= -.81311618E+03 E0= -.81311618E+03  d E =-.226046E-45

HoRe2H13, as DFT relaxed it:
P1; a 6.213, b 6.386, c 7.208, α 112.0, β 110.9, γ 95.2
Ho 0.604 0.740 0.815
Ho 0.033 0.407 0.198
Re 0.879 0.030 0.346
Re 0.067 0.550 0.721
Re 0.709 0.182 0.712
Re 0.549 0.357 0.343
H 0.109 0.828 0.778
H 0.597 0.099 0.187
H 0.689 0.458 0.220
H 0.904 0.064 0.847
H 0.788 0.608 0.565
H 0.083 0.021 0.560
H 0.498 0.164 0.461
H 0.143 0.025 0.359
H 0.712 0.439 0.904
H 0.912 0.013 0.118
H 0.035 0.368 0.850
H 0.377 0.279 0.080
H 0.927 0.763 0.286
H 0.313 0.455 0.790
H 0.389 0.461 0.483
H 0.444 0.191 0.700
H 0.468 0.587 0.308
H 0.185 0.654 0.582
H 0.512 0.919 0.576
H 0.755 0.940 0.496
H 0.643 0.146 0.903
H 0.984 0.709 0.916
H 0.635 0.806 0.162
H 0.302 0.142 0.216
H 0.284 0.711 0.970
H 0.065 0.315 0.476
Ho has 11 or 13 H at 2.19–2.66 Å; Re has 8 H at 1.62–1.93 Å.

The relaxation of HoRe2H13 on the coarser k-mesh, printed by the script:
step   energy/eV  volume/Å³  force/(eV/Å)  pressure/GPa  cycles
   1  -373.93291    237.948         0.317         0.148      17
   2  -373.92424    242.738        0.3199        -0.929      10
   3  -373.94554    238.946        0.1293        -0.269      10
   4  -373.95408     239.76        0.0922        -0.305       9
   5  -373.95576    239.107        0.0706        -0.055       9
   6  -373.95806    239.276        0.0137         -0.17      10

VASP's OSZICAR for HoRe2H13, on the final 4×4×4 k-mesh:
       N       E                     dE             d eps       ncg     rms          rms(c)
DAV:   1    -0.374017774202E+03   -0.37402E+03   -0.34510E+00  9040   0.106E+01    0.256E+01
DAV:   2    -0.373984020747E+03    0.33753E-01   -0.13024E-01 10300   0.175E+00    0.257E+01
DAV:   3    -0.373980344026E+03    0.36767E-02   -0.12936E-02  7700   0.444E-01    0.243E+01
DAV:   4    -0.373996706538E+03   -0.16363E-01   -0.53076E-02 10280   0.120E+00    0.166E+00
DAV:   5    -0.373976823766E+03    0.19883E-01   -0.24649E-02 10910   0.835E-01    0.116E+00
DAV:   6    -0.373978292470E+03   -0.14687E-02   -0.43770E-03  7050   0.188E-01    0.145E+00
DAV:   7    -0.373978628219E+03   -0.33575E-03   -0.56628E-04 10640   0.120E-01    0.323E+00
DAV:   8    -0.373977738708E+03    0.88951E-03   -0.11777E-03  8210   0.163E-01    0.801E-01
DAV:   9    -0.373977474278E+03    0.26443E-03   -0.17549E-03  9020   0.158E-01    0.750E-01
DAV:  10    -0.373977459446E+03    0.14832E-04   -0.29437E-04  9490   0.761E-02    0.232E-01
DAV:  11    -0.373977440088E+03    0.19358E-04   -0.50265E-05  8210   0.322E-02    0.566E-01
DAV:  12    -0.373977437890E+03    0.21976E-05   -0.20566E-05  6210   0.194E-02
   1 F= -.37397744E+03 E0= -.37397744E+03  d E =-.373163E-16

HoReH4, as DFT relaxed it:
P21/m; a 6.236, b 4.939, c 7.124, α 90.0, β 106.3, γ 90.0
Ho 2e 0.280 0.250 0.072
Ho 2e 0.258 0.250 0.563
Re 2e 0.816 0.250 0.711
Re 2e 0.186 0.750 0.804
H 4f 0.998 0.997 0.147
H 2e 0.295 0.750 0.074
H 2e 0.133 0.750 0.534
H 4f 0.612 0.007 0.642
H 4f 0.385 0.501 0.835
Ho has 9 or 12 H at 2.25–2.58 Å; Re has 6 H at 1.71–1.86 Å.

The relaxation of HoReH4 on the coarser k-mesh, printed by the script:
step   energy/eV  volume/Å³  force/(eV/Å)  pressure/GPa  cycles
   1  -410.82835    209.724        0.2914         0.414      11
   2  -410.84477    210.681        0.0888        -0.088      10
   3  -410.84757    210.856        0.0417        -0.066       9
   4   -410.8493    210.588        0.0204         0.005      10

VASP's OSZICAR for HoReH4, on the final 5×4×4 k-mesh:
       N       E                     dE             d eps       ncg     rms          rms(c)
DAV:   1    -0.411151489298E+03   -0.41115E+03   -0.49095E+00  8430   0.124E+01    0.270E+01
DAV:   2    -0.410830565947E+03    0.32092E+00   -0.10564E+00  9000   0.415E+00    0.268E+01
DAV:   3    -0.410825748028E+03    0.48179E-02   -0.10310E-01  8760   0.130E+00    0.224E+01
DAV:   4    -0.410842587252E+03   -0.16839E-01   -0.74125E-02  8745   0.139E+00    0.436E+00
DAV:   5    -0.410828850410E+03    0.13737E-01   -0.41563E-02  8955   0.923E-01    0.994E-01
DAV:   6    -0.410827478113E+03    0.13723E-02   -0.93861E-03  8805   0.504E-01    0.666E-01
DAV:   7    -0.410827085545E+03    0.39257E-03   -0.15681E-03  7770   0.176E-01    0.126E-01
DAV:   8    -0.410827120754E+03   -0.35209E-04   -0.23176E-04  8190   0.504E-02    0.138E-01
DAV:   9    -0.410827118227E+03    0.25267E-05   -0.45982E-06  4320   0.120E-02
   1 F= -.41082712E+03 E0= -.41082712E+03  d E =-.362017E-17
